# A search under pressure: LiInAgAuI6

DFT here is VASP in r²SCAN+rVV10.

S1861 at 5 GPa, as DFT relaxed it:
P1; a 7.127, b 7.625, c 12.378, α 74.3, β 89.6, γ 62.4
Li 0.183 0.655 0.723
Li 0.657 0.674 0.220
In 0.662 0.664 0.887
In 0.157 0.691 0.388
Ag 0.648 0.684 0.561
Ag 0.448 0.124 0.486
Au 0.279 0.449 0.085
Au 0.050 0.900 0.017
I 0.211 0.933 0.823
I 0.726 0.932 0.693
I 0.162 0.947 0.517
I 0.627 0.406 0.768
I 0.120 0.426 0.594
I 0.119 0.402 0.912
I 0.700 0.943 0.327
I 0.223 0.944 0.190
I 0.661 0.938 0.013
I 0.106 0.425 0.276
I 0.671 0.401 0.104
I 0.615 0.429 0.429
Li has 6 I at 2.77–2.90 Å; In has 6 I at 2.84–2.91 Å; Ag has 6 I at 2.82–3.16 Å; Au has 3 I at 2.62–2.67 Å.

VASP's OSZICAR for S1861 at 5 GPa, and the stress from its OUTCAR, to which the script adds a correction for the finite basis (the Pulay stress):
       N       E                     dE             d eps       ncg     rms          rms(c)
DAV:   1    -0.491072472490E+03   -0.49107E+03   -0.52185E+00  8792   0.143E+01    0.706E+00
DAV:   2    -0.491109138536E+03   -0.36666E-01   -0.46425E-01  9920   0.633E+00    0.510E+00
DAV:   3    -0.491118458924E+03   -0.93204E-02   -0.99557E-02  9704   0.495E+00    0.751E-01
DAV:   4    -0.491119491368E+03   -0.10324E-02   -0.36782E-02  9616   0.156E+00    0.507E-01
DAV:   5    -0.491117734683E+03    0.17567E-02   -0.50948E-03  9680   0.122E+00    0.362E-01
DAV:   6    -0.491118149242E+03   -0.41456E-03   -0.37616E-03  9480   0.266E-01    0.147E-01
DAV:   7    -0.491118334587E+03   -0.18535E-03   -0.25153E-04  9264   0.120E-01    0.370E-02
DAV:   8    -0.491118350609E+03   -0.16022E-04   -0.13632E-05  4528   0.676E-02    0.237E-02
DAV:   9    -0.491118361978E+03   -0.11369E-04   -0.73273E-06  4160   0.526E-02    0.234E-02
DAV:  10    -0.491118377897E+03   -0.15919E-04   -0.44041E-06  4160   0.373E-02    0.367E-03
DAV:  11    -0.491118375697E+03    0.22003E-05   -0.28907E-06  4136   0.447E-02
   1 F= -.49111838E+03 E0= -.49111838E+03  d E =-.627146E-93
  in kB      48.15214    48.09794    48.00435     0.00126    -0.03210    -0.00051
  external pressure =       48.08 kB  Pullay stress =        0.00 kB

S1865 at 5 GPa, as DFT relaxed it:
P1; a 7.149, b 7.620, c 10.449, α 95.2, β 90.1, γ 90.2
Li 0.001 0.688 0.151
Li 0.509 0.170 0.637
In 0.003 0.320 0.818
In 0.512 0.851 0.312
Ag 0.014 0.007 0.470
Ag 0.003 0.710 0.617
Au 0.502 0.654 0.911
Au 0.509 0.351 0.060
I 0.348 0.182 0.393
I 0.838 0.339 0.567
I 0.834 0.017 0.223
I 0.187 0.648 0.380
I 0.200 0.001 0.745
I 0.640 0.830 0.573
I 0.872 0.675 0.895
I 0.318 0.872 0.074
I 0.330 0.487 0.711
I 0.677 0.133 0.884
I 0.696 0.515 0.254
I 0.138 0.338 0.076
Li has 6 I at 2.78–2.88 Å; In has 6 I at 2.82–2.93 Å; Ag has 6 I at 2.80–3.22 Å; Au has 3 I at 2.62–2.66 Å.

VASP's OSZICAR for S1865 at 5 GPa, and the stress from its OUTCAR, to which the script adds a correction for the finite basis (the Pulay stress):
       N       E                     dE             d eps       ncg     rms          rms(c)
DAV:   1    -0.491221362572E+03   -0.49122E+03   -0.65768E+00  6810   0.176E+01    0.459E+00
DAV:   2    -0.491058625592E+03    0.16274E+00   -0.96285E-01  7140   0.129E+01    0.485E+00
DAV:   3    -0.491065572003E+03   -0.69464E-02   -0.27475E-01  7455   0.292E+00    0.419E+00
DAV:   4    -0.491103124518E+03   -0.37553E-01   -0.11367E-01  6465   0.564E+00    0.163E+00
DAV:   5    -0.491071919283E+03    0.31205E-01   -0.51321E-02  6420   0.462E+00    0.723E-01
DAV:   6    -0.491072449966E+03   -0.53068E-03   -0.24613E-02  7350   0.807E-01    0.441E-01
DAV:   7    -0.491072657397E+03   -0.20743E-03   -0.12314E-03  6300   0.171E-01    0.467E-01
DAV:   8    -0.491072689348E+03   -0.31950E-04   -0.98182E-05  6945   0.694E-02    0.520E-01
DAV:   9    -0.491073043547E+03   -0.35420E-03   -0.40263E-04  6885   0.247E-01    0.279E-01
DAV:  10    -0.491073297209E+03   -0.25366E-03   -0.56311E-04  7320   0.154E-01    0.557E-01
DAV:  11    -0.491073045434E+03    0.25178E-03   -0.12749E-04  6810   0.161E-01    0.429E-01
DAV:  12    -0.491072945249E+03    0.10018E-03   -0.22540E-04  7170   0.116E-01    0.326E-01
DAV:  13    -0.491072915960E+03    0.29289E-04   -0.32338E-05  4860   0.665E-02    0.272E-01
DAV:  14    -0.491072879354E+03    0.36606E-04   -0.79481E-05  6540   0.836E-02    0.206E-01
DAV:  15    -0.491072881417E+03   -0.20632E-05   -0.16603E-05  3120   0.184E-02
   1 F= -.49107288E+03 E0= -.49107288E+03  d E =-.740400E-14
  in kB      49.78397    49.77792    49.85043     0.00074     0.04126     0.01502
  external pressure =       49.80 kB  Pullay stress =        0.00 kB

S1466 at 5 GPa, as DFT relaxed it:
P-3; a 7.203, b 7.203, c 12.735, α 90.0, β 90.0, γ 120.0
Li 2c 0.000 0.000 0.255
In 2d 0.333 0.667 0.254
Ag 2d 0.333 0.667 0.656
Au 2d 0.333 0.667 0.878
I 6g 0.968 0.298 0.615
I 6g 0.296 0.967 0.118
Li has 6 I at 2.81–2.86 Å; In has 6 I at 2.85–2.89 Å; Ag has 3 I at 2.70 Å; Au has 3 I at 2.65 Å.

VASP's OSZICAR for S1466 at 5 GPa, and the stress from its OUTCAR, to which the script adds a correction for the finite basis (the Pulay stress):
       N       E                     dE             d eps       ncg     rms          rms(c)
DAV:   1    -0.491155054494E+03   -0.49116E+03   -0.51760E+00  3488   0.153E+01    0.684E+00
DAV:   2    -0.491187175110E+03   -0.32121E-01   -0.43336E-01  3968   0.618E+00    0.509E+00
DAV:   3    -0.491201384204E+03   -0.14209E-01   -0.13387E-01  3856   0.428E+00    0.557E-01
DAV:   4    -0.491197173309E+03    0.42109E-02   -0.25540E-02  3848   0.211E+00    0.582E-01
DAV:   5    -0.491196864038E+03    0.30927E-03   -0.10830E-02  3960   0.912E-01    0.385E-01
DAV:   6    -0.491197604530E+03   -0.74049E-03   -0.31339E-03  3608   0.890E-01    0.151E-01
DAV:   7    -0.491197315447E+03    0.28908E-03   -0.50528E-04  3528   0.522E-01    0.975E-02
DAV:   8    -0.491197278820E+03    0.36627E-04   -0.42717E-04  3752   0.168E-01    0.669E-02
DAV:   9    -0.491197285825E+03   -0.70050E-05   -0.66224E-05  2648   0.429E-02    0.766E-02
DAV:  10    -0.491197295618E+03   -0.97927E-05   -0.23928E-06  1648   0.345E-02    0.919E-02
DAV:  11    -0.491197288779E+03    0.68392E-05   -0.14107E-05  2064   0.124E-01    0.514E-02
DAV:  12    -0.491197289595E+03   -0.81629E-06   -0.15422E-05  1976   0.648E-02
   1 F= -.49119729E+03 E0= -.49119729E+03  d E =-.184514E-61
  in kB      49.08447    49.08447    49.02106     0.00000    -0.00000     0.00000
  external pressure =       49.06 kB  Pullay stress =        0.00 kB

I at 5 GPa, as DFT relaxed it:
Cmce; a 6.595, b 4.288, c 9.447, α 90.0, β 90.0, γ 90.0
I 8f 0.500 0.180 0.122
I–I contacts of 2.78 Å.

VASP's OSZICAR for I at 5 GPa, and the stress from its OUTCAR, to which the script adds a correction for the finite basis (the Pulay stress):
       N       E                     dE             d eps       ncg     rms          rms(c)
DAV:   1    -0.970073772369E+02   -0.97007E+02   -0.90160E-01  5464   0.443E+00    0.271E+00
DAV:   2    -0.970073180457E+02    0.59191E-04   -0.31150E-02  5912   0.750E-01    0.206E+00
DAV:   3    -0.970065021071E+02    0.81594E-03   -0.61450E-03  5728   0.367E-01    0.242E-01
DAV:   4    -0.970064394612E+02    0.62646E-04   -0.89121E-04  5816   0.119E-01    0.488E-02
DAV:   5    -0.970064394418E+02    0.19367E-07   -0.36383E-05  6216   0.255E-02    0.345E-02
DAV:   6    -0.970064447663E+02   -0.53244E-05   -0.12554E-05  5872   0.174E-02    0.114E-02
DAV:   7    -0.970064465082E+02   -0.17419E-05   -0.32029E-06  5408   0.696E-03    0.435E-03
DAV:   8    -0.970064464068E+02    0.10132E-06   -0.16821E-07  3464   0.198E-03
   1 F= -.97006446E+02 E0= -.97006446E+02  d E =-.611402E-10
  in kB      49.84065    48.98858    49.94042     0.00000     0.00000     0.00000
  external pressure =       49.59 kB  Pullay stress =        0.00 kB

InAgI4 at 5 GPa, as DFT relaxed it:
P-1; a 7.512, b 8.134, c 10.324, α 67.1, β 72.0, γ 74.8
In 2i 0.836 0.821 0.668
In 1d 0.500 0.000 0.000
Ag 2i 0.838 0.339 0.667
Ag 1e 0.500 0.500 0.000
I 2i 0.453 0.351 0.315
I 2i 0.542 0.140 0.689
I 2i 0.200 0.308 0.022
I 2i 0.132 0.524 0.648
I 2i 0.121 0.020 0.643
I 2i 0.218 0.816 0.019
In has 6 I at 2.81–2.96 Å; Ag has 6 I at 2.90–2.98 Å.

VASP's OSZICAR for InAgI4 at 5 GPa, and the stress from its OUTCAR, to which the script adds a correction for the finite basis (the Pulay stress):
       N       E                     dE             d eps       ncg     rms          rms(c)
DAV:   1    -0.422827951794E+03   -0.42283E+03   -0.49446E+00  7888   0.184E+01    0.444E+00
DAV:   2    -0.422841027575E+03   -0.13076E-01   -0.61069E-01  8664   0.103E+01    0.316E+00
DAV:   3    -0.422843484758E+03   -0.24572E-02   -0.13072E-01  8664   0.415E+00    0.174E+00
DAV:   4    -0.422846750083E+03   -0.32653E-02   -0.35014E-02  8480   0.236E+00    0.555E-01
DAV:   5    -0.422846947040E+03   -0.19696E-03   -0.32739E-03  8648   0.704E-01    0.246E-01
DAV:   6    -0.422846835265E+03    0.11177E-03   -0.88251E-04  8144   0.406E-01    0.175E-01
DAV:   7    -0.422846780722E+03    0.54544E-04   -0.27279E-04  8200   0.172E-01    0.487E-02
DAV:   8    -0.422846788002E+03   -0.72806E-05   -0.12315E-04  7024   0.960E-02    0.612E-02
DAV:   9    -0.422846786683E+03    0.13197E-05   -0.49176E-06  3648   0.479E-02
   1 F= -.42284679E+03 E0= -.42284679E+03  d E =-.253587E-66
  in kB      49.77354    49.64958    49.66042    -0.01498    -0.05987     0.06238
  external pressure =       49.69 kB  Pullay stress =        0.00 kB

LiI at 5 GPa, as DFT relaxed it:
P63/mmc; a 4.001, b 4.001, c 6.565, α 90.0, β 90.0, γ 120.0
Li 2a 0.000 0.000 0.000
I 2c 0.333 0.667 0.250
Li has 6 I at 2.83 Å.

VASP's OSZICAR for LiI at 5 GPa, and the stress from its OUTCAR, to which the script adds a correction for the finite basis (the Pulay stress):
       N       E                     dE             d eps       ncg     rms          rms(c)
DAV:   1    -0.620678687994E+02   -0.62068E+02   -0.63901E-01  1312   0.526E+00    0.216E+00
DAV:   2    -0.620740600742E+02   -0.61913E-02   -0.17859E-02  1496   0.939E-01    0.135E+00
DAV:   3    -0.620789025987E+02   -0.48425E-02   -0.83969E-03  1296   0.106E+00    0.195E-01
DAV:   4    -0.620792232362E+02   -0.32064E-03   -0.22514E-04  1656   0.137E-01    0.984E-02
DAV:   5    -0.620793997831E+02   -0.17655E-03   -0.71296E-05  1368   0.805E-02    0.183E-02
DAV:   6    -0.620794083764E+02   -0.85932E-05   -0.17889E-06  1488   0.802E-03    0.107E-02
DAV:   7    -0.620794045606E+02    0.38158E-05   -0.99421E-07  1112   0.643E-03    0.304E-03
DAV:   8    -0.620794013099E+02    0.32507E-05   -0.17489E-07   776   0.261E-03    0.691E-04
DAV:   9    -0.620794020923E+02   -0.78239E-06   -0.18393E-08   712   0.137E-03
   1 F= -.62079402E+02 E0= -.62079402E+02  d E =-.530361E-31
  in kB      49.01483    49.01483    49.28388    -0.00000    -0.00000     0.00000
  external pressure =       49.10 kB  Pullay stress =        0.00 kB

Au at 5 GPa, as DFT relaxed it:
Fm-3m; a 4.064, b 4.064, c 4.064, α 90.0, β 90.0, γ 90.0
Au 4a 0.000 0.000 0.000
Au has 12 neighbours at 2.87 Å.

VASP's OSZICAR for Au at 5 GPa, and the stress from its OUTCAR, to which the script adds a correction for the finite basis (the Pulay stress):
       N       E                     dE             d eps       ncg     rms          rms(c)
DAV:   1    -0.494329434537E+02   -0.49433E+02   -0.59741E-01  8000   0.126E+01    0.529E+00
DAV:   2    -0.494201929411E+02    0.12751E-01   -0.84456E-03  7880   0.175E+00    0.350E+00
DAV:   3    -0.494195465559E+02    0.64639E-03   -0.33655E-03  7928   0.841E-01    0.622E-01
DAV:   4    -0.494194253269E+02    0.12123E-03   -0.27904E-04  7480   0.449E-01    0.304E-02
DAV:   5    -0.494194349417E+02   -0.96148E-05   -0.14158E-05  6632   0.371E-02    0.183E-02
DAV:   6    -0.494194370942E+02   -0.21525E-05   -0.34239E-07  6360   0.140E-02    0.120E-03
DAV:   7    -0.494194371665E+02   -0.72317E-07   -0.80439E-08  3728   0.278E-03
   1 F= -.49419437E+02 E0= -.49418959E+02  d E =-.955955E-03
  in kB      51.37767    51.37767    51.37767    -0.00000     0.00000     0.00000
  external pressure =       51.38 kB  Pullay stress =        0.00 kB
